# Phonons of ZnF2 in DFT: KTl2Zn12Ag6Au3F36

Calculated with VASP (r²SCAN+rVV10) and phonopy.

## The displacements

| Run | Atom | Displacement (Å) | Energy above the undisplaced cell (meV) | Restoring force over displacement (eV/Å²) | Electronic steps |
| --- | --- | --- | --- | --- | --- |
| 1 | F 1 | 0.0166 0.0000 0.0111 | 0.03 | 7.101 | 12 |
| 2 | Zn 65 | 0.0166 0.0000 0.0111 | 0.86 | 11.256 | 14 |
| 3 | F 1 | −0.0166 0.0000 −0.0111 | 0.04 | 7.311 | 12 |
| 4 | Zn 65 | −0.0166 0.0000 −0.0111 | 0.85 | 11.264 | 13 |

## The run that the report quotes

```
DAV:   7    -0.702010726630E+03   -0.86186E-04   -0.12527E-03  1328   0.523E-01    0.239E-02
DAV:   8    -0.702010787203E+03   -0.60573E-04   -0.24036E-04  1584   0.215E-01    0.129E-02
DAV:   9    -0.702010789005E+03   -0.18017E-05   -0.10135E-04  1200   0.144E-01    0.909E-03
DAV:  10    -0.702010757235E+03    0.31769E-04   -0.97186E-06   816   0.582E-02    0.518E-03
DAV:  11    -0.702010732753E+03    0.24483E-04   -0.10035E-05   824   0.350E-02    0.136E-03
DAV:  12    -0.702010728438E+03    0.43142E-05   -0.25291E-06   600   0.159E-02    0.848E-04
DAV:  13    -0.702010727375E+03    0.10632E-05   -0.74420E-07   600   0.118E-02
   1 F= -.70201073E+03 E0= -.70201073E+03  d E =-.754880E-18
```

```
  FREE ENERGIE OF THE ION-ELECTRON SYSTEM (eV)
  ---------------------------------------------------
  free  energy   TOTEN  =      -702.01072738 eV

  energy  without entropy=     -702.01072738  energy(sigma->0) =     -702.01072738
 POSITION                                       TOTAL-FORCE (eV/Angst)
 -----------------------------------------------------------------------------------
      3.26646     -6.10697      6.25047        -0.009496     -0.001796     -0.012723
      3.26646     -6.10697      9.37570        -0.030829     -0.022587     -0.039542
      3.26646      3.26646      6.25047         0.000012      0.000511      0.005712
      3.26646      3.26646      9.37570        -0.001819     -0.001411      0.002029
      7.95318      3.26646     12.50093         0.001001      0.000255     -0.001421
      7.95318     -6.10697      9.37570         0.003458      0.001100      0.002425
      7.95318     -6.10697     12.50093         0.006827      0.000673      0.003030
      7.95318      3.26646      9.37570         0.003538      0.000870     -0.003823
      3.26646     -1.42025      6.25047        -0.001715     -0.001690      0.000723
      3.26646     -1.42025      9.37570        -0.001087      0.000736      0.000392
      3.26646     -1.42025     12.50093        -0.004031     -0.002500     -0.002070
      3.26646     -1.42025      3.12523        -0.003811     -0.005558      0.001173
      7.95318     -1.42025      6.25047         0.002403      0.002419      0.000346
      7.95318     -1.42025      9.37570         0.001213      0.001146     -0.000672
      7.95318     -1.42025     12.50093         0.000765     -0.001046     -0.000026
      7.95318     -1.42025     15.62617         0.001692     -0.000199      0.000590
      3.76361      0.92311     14.06355        -0.036454      0.029442     -0.007344
      3.76361      0.92311      4.68785         0.002205     -0.005141      0.007140
      3.76361      0.92311      7.81308        -0.000142     -0.000066      0.001974
      3.76361      0.92311     10.93832        -0.006623      0.003441     -0.001791
      8.45033      0.92311     14.06355         0.002278     -0.001360      0.001124
      8.45033      0.92311     17.18878         0.005567     -0.000502      0.005249
      8.45033      0.92311      7.81308         0.005646      0.002716     -0.004981
      8.45033      0.92311     10.93832        -0.000364      0.000111     -0.001324
      3.76361     -3.76361      7.81308        -0.002578      0.005141     -0.004793
      3.76361     -3.76361     10.93832        -0.001108      0.004697      0.003822
      3.76361      5.60982      7.81308         0.000215     -0.000802      0.000876
      3.76361      5.60982     10.93832        -0.000731     -0.000935      0.000164
      8.45033      5.60982     14.06355         0.000757      0.000326      0.000400
      8.45033     -3.76361     10.93832         0.002569     -0.002389      0.001691
      8.45033     -3.76361     14.06355         0.005629     -0.005952     -0.000325
      8.45033      5.60982     10.93832         0.000168      0.000197     -0.001596
      1.42025     -7.95318      6.25047        -0.032786     -0.025675     -0.044496
      1.42025      1.42025      3.12523        -0.008778     -0.000900     -0.013283
      1.42025      1.42025      6.25047        -0.001226     -0.000764      0.002074
      1.42025      1.42025      9.37570         0.000383      0.000959      0.005702
      6.10697      1.42025     12.50093         0.004061      0.001574     -0.004057
      6.10697     -7.95318      9.37570         0.007130      0.001251      0.003050
      6.10697      1.42025      6.25047         0.003774      0.001606      0.002267
      6.10697      1.42025      9.37570         0.001463      0.000942     -0.001268
      1.42025     -3.26646      6.25047        -0.003427     -0.005089      0.001129
      1.42025     -3.26646      9.37570        -0.003572     -0.002006     -0.002042
      1.42025      6.10697      6.25047        -0.000674      0.001204      0.000226
      1.42025     -3.26646      3.12523        -0.001368     -0.001301      0.000663
      6.10697     -3.26646      6.25047         0.001483      0.001599     -0.000688
      6.10697     -3.26646      9.37570         0.002551      0.002748      0.000366
      6.10697     -3.26646     12.50093         0.001880      0.000164      0.000593
      6.10697      6.10697      9.37570         0.001138     -0.000483     -0.000270
      0.92311     -5.60982      7.81308        -0.038973      0.033148     -0.006585
      0.92311      3.76361      4.68785        -0.006551      0.003890     -0.001707
      0.92311      3.76361      7.81308        -0.000118      0.000160      0.002087
      0.92311     -5.60982      4.68785         0.002073     -0.004973      0.007223
      5.60982     -5.60982      7.81308         0.005370      0.002994     -0.004728
      5.60982     -5.60982     10.93832         0.005282     -0.000232      0.005312
      5.60982      3.76361      7.81308         0.001982     -0.001040      0.000976
      5.60982      3.76361     10.93832        -0.000215     -0.000003     -0.001244
      0.92311     -0.92311      7.81308         0.000100     -0.000410      0.001182
      0.92311     -0.92311     10.93832        -0.001180      0.005126      0.003853
      0.92311     -0.92311      1.56262        -0.002707      0.005474     -0.004942
      0.92311     -0.92311      4.68785        -0.000707     -0.000684      0.000208
      5.60982     -0.92311      7.81308         0.000428      0.000714      0.000454
      5.60982     -0.92311     10.93832        -0.000263      0.000454     -0.001555
      5.60982     -0.92311     14.06355         0.005487     -0.005747     -0.000274
      5.60982     -0.92311      4.68785         0.002331     -0.001939      0.001780
      2.32672     -7.03008      7.80199         0.168599     -0.030935      0.153212
      2.34336      2.34336      4.68785         0.018014      0.007474     -0.027560
      2.34336      2.34336      7.81308         0.002090      0.001095     -0.006196
      2.34336      2.34336     10.93832         0.018399      0.007582     -0.027677
      7.03008      2.34336     14.06355        -0.009577      0.000322      0.000827
      7.03008     -7.03008     10.93832        -0.010687      0.000849     -0.007222
      7.03008      2.34336      7.81308        -0.009626      0.000350      0.000906
      7.03008      2.34336     10.93832        -0.002030     -0.001535      0.005647
      2.34336     -2.34336      7.81308         0.005262      0.000298      0.000869
      2.34336     -2.34336     10.93832         0.005976     -0.004695      0.000961
      2.34336      7.03008      7.81308         0.005258      0.000342      0.000860
      2.34336     -2.34336      4.68785         0.003562      0.003953     -0.002534
      7.03008     -2.34336      7.81308        -0.002790     -0.002651      0.000879
      7.03008     -2.34336     10.93832        -0.003474      0.000230     -0.000095
      7.03008     -2.34336     14.06355        -0.005645      0.004743     -0.000543
      7.03008      7.03008     10.93832        -0.003457      0.000229     -0.000112
      0.00000      0.00000      0.00000        -0.017263     -0.021928     -0.003224
      0.00000      0.00000      3.12523         0.002569     -0.002043      0.008766
      0.00000      0.00000      6.25047         0.000321      0.001605     -0.000331
      0.00000      0.00000      9.37570        -0.002815     -0.001539     -0.005413
      4.68672      0.00000     12.50093        -0.003486      0.007977      0.017475
      4.68672      0.00000      3.12523        -0.011361      0.015814     -0.011949
      4.68672      0.00000      6.25047        -0.002985      0.001598     -0.005160
      4.68672      0.00000      9.37570         0.000358     -0.001755     -0.000510
      0.00000     -4.68672      6.25047        -0.011349      0.015983     -0.011937
      0.00000      4.68672      3.12523        -0.003345      0.007929      0.017509
      0.00000      4.68672      6.25047         0.000417     -0.001742     -0.000573
      0.00000     -4.68672      3.12523        -0.002951      0.001616     -0.005180
      4.68672     -4.68672      6.25047         0.002287     -0.002198      0.008764
      4.68672     -4.68672      9.37570        -0.017208     -0.021664     -0.003165
      4.68672      4.68672      6.25047        -0.002866     -0.001511     -0.005392
      4.68672      4.68672      9.37570         0.000278      0.001599     -0.000337
 -----------------------------------------------------------------------------------
    total drift:                                0.000487      0.000074     -0.002722
```

## Frequencies at the wave vectors that the supercell holds, in THz

(0.000, 0.500, 0.500): 1.94 1.94 2.75 2.75 4.82 4.82 5.24 5.24 7.76 7.76 8.84 8.84 10.22 10.22 12.09 12.09 14.81 14.81

(0.500, 0.500, 0.500): 2.04 2.04 4.62 4.62 5.27 5.27 5.40 5.40 7.54 7.54 9.57 9.57 10.94 10.94 11.29 11.29 14.78 14.78

(−0.250, 0.250, 0.250): 2.19 3.21 3.39 4.12 4.72 5.54 5.69 5.89 6.68 7.38 8.69 9.50 9.57 10.87 11.74 12.90 14.29 15.36

(0.000, 0.500, 0.000): 2.59 2.59 3.21 3.21 5.01 5.01 5.50 5.50 7.58 7.58 7.61 7.61 10.35 10.35 11.32 11.32 15.85 15.85

(0.500, 0.000, 0.500): 2.91 2.91 4.20 4.20 4.91 4.91 5.03 5.03 8.44 8.44 8.60 8.60 10.69 10.69 13.09 13.09 14.17 14.17

(0.500, 0.000, 0.000): 3.18 3.18 4.89 4.89 5.21 5.21 5.24 5.24 7.73 7.73 10.50 10.50 11.20 11.20 11.31 11.31 14.28 14.28

Further known sources of error: the phonons' missing dipole–dipole term.
